# A comparison of magnetic orders under pressure for S3: MnAsTe4F

Its self-consistent runs. A gap that is reported also takes in k-points off these meshes
| Program | Functional | Cutoff (eV) | Cell | Å³/atom | k-points | Energy (eV) | Band edges on its mesh (eV) | Pressure (GPa) | Largest force (eV/Å) |
| --- | --- | --- | --- | --- | --- | --- | --- | --- | --- |
| Our DFT code | r2scan+rvv10 (spin) | 500 | Mn4As4Te16F4 | 26.520 | 38 | −150194.63562 |  | −0.160 | 0.0015 |
| Our DFT code | r2scan+rvv10 (spin) | 500 | Mn4As4Te16F4 | 26.786 | 38 | −150194.60789 |  | −0.531 | 0.0015 |
| Our DFT code | r2scan+rvv10 (spin) | 500 | Mn4As4Te16F4 | 26.786 | 38 | −150194.61935 |  | −0.484 | 0.0021 |
| Our DFT code | r2scan+rvv10 (spin) | 500 | Mn4As4Te16F4 | 26.786 | 38 | −150194.62042 |  | −0.409 | 0.0019 |
| Our DFT code | r2scan+rvv10 (spin) | 500 | Mn4As4Te16F4 | 26.520 | 38 | −150194.62671 |  | −0.177 | 0.0016 |
| Our DFT code | r2scan+rvv10 (spin) | 500 | Mn4As4Te16F4 | 26.520 | 38 | −150194.62694 |  | −0.127 | 0.0020 |
| Our DFT code | r2scan+rvv10 (spin) | 500 | Mn4As4Te16F4 | 26.520 | 38 | −150194.61888 |  | −0.134 | 0.0016 |
| Our DFT code | r2scan+rvv10 (spin) | 500 | Mn4As4Te16F4 | 25.995 | 38 | −150194.62041 |  | 0.495 | 0.0028 |
| Our DFT code | r2scan+rvv10 (spin) | 500 | Mn4As4Te16F4 | 27.056 | 38 | −150194.59491 | 8.4149 8.8421 | −0.707 | 0.0007 |
| Our DFT code | r2scan+rvv10 (spin) | 500 | Mn4As4Te16F4 | 25.995 | 38 | −150194.62032 |  | 0.495 | 0.0028 |
| Our DFT code | r2scan+rvv10 (spin) | 500 | Mn4As4Te16F4 | 27.056 | 38 | −150194.59500 | 8.4157 8.8429 | −0.707 | 0.0007 |
| Our DFT code | r2scan+rvv10 (spin) | 500 | Mn4As4Te16F4 | 25.995 | 38 | −150194.54398 |  | 0.581 | 0.0238 |
| Our DFT code | r2scan+rvv10 (spin) | 500 | Mn4As4Te16F4 | 26.520 | 38 | −150194.56386 |  | −0.080 | 0.0228 |
| Our DFT code | r2scan+rvv10 (spin) | 500 | Mn4As4Te16F4 | 27.056 | 38 | −150194.52766 |  | −0.634 | 0.0218 |
